# The removal of an element for S1: Be3V3Cu2IO12

Its self-consistent runs, the preliminary ones and those for corrections included. Energies and band edges depend on the cutoff and k-points, and different programs and functionals share no zero
| Program | Functional | Cutoff (eV) | Cell | Å³/atom | k-points | Energy (eV) | Pressure (GPa) | Largest force (eV/Å) |
| --- | --- | --- | --- | --- | --- | --- | --- | --- |
| VASP | r2scan+rvv10 (spin) | 500 | Be6V6O24I2 | 12.462 | 6 | −393.96343 |  | 0.8455 |
| VASP | r2scan+rvv10 | 600 | Be6V6O24I2 | 12.103 | 6 | −394.29033 | 0.030 | 0.0029 |
| VASP | r2scan+rvv10 (spin) | 500 | Be6V6O24I2 | 14.898 | 4 | −384.86393 |  | 1.9137 |
| VASP | r2scan+rvv10 (spin) | 600 | Be6V6O24I2 | 12.104 | 6 | −394.28775 | 0.054 | 0.0296 |
| VASP | r2scan+rvv10 (spin) | 600 | Be6V6O24I2 | 12.110 | 6 | −394.28777 | 0.045 | 0.0359 |
| VASP | r2scan+rvv10 | 600 | Be6V6O24I2 | 12.110 | 4 | −394.29093 | −0.040 | 0.0285 |
| VASP | r2scan+rvv10 | 600 | Be6V6O24I2 | 12.103 | 12 | −394.28880 | 0.017 | 0.0050 |
| VASP | r2scan+rvv10 (spin) | 500 | Be2O2 | 6.847 | 24 | −32.26271 |  | 0.0221 |
| VASP | r2scan+rvv10 | 600 | Be2O2 | 6.851 | 21 | −32.26701 | −0.002 | 0.0005 |
| VASP | r2scan+rvv10 | 600 | Be2O2 | 6.851 | 64 | −32.26726 | −0.002 | 0.0002 |
| VASP | r2scan+rvv10 (spin) | 500 | I8O20 | 15.883 | 6 | −318.74162 |  | 0.8759 |
| VASP | r2scan+rvv10 | 600 | I8O20 | 14.968 | 4 | −319.05026 | −0.039 | 0.0173 |
| VASP | r2scan+rvv10 | 600 | I8O20 | 14.968 | 18 | −319.05196 | −0.053 | 0.0176 |
| VASP | r2scan+rvv10 (spin) | 500 | V4O10 | 18.057 | 10 | −154.86700 |  | 1.0012 |
| VASP | r2scan+rvv10 | 600 | V4O10 | 12.315 | 6 | −155.90987 | −0.137 | 0.0237 |
| VASP | r2scan+rvv10 | 600 | V4O10 | 12.324 | 8 | −155.91125 | −0.000 | 0.0062 |
| VASP | r2scan+rvv10 | 600 | V4O10 | 12.324 | 33 | −155.91141 | −0.006 | 0.0086 |
| VASP | r2scan+rvv10 (spin) | 500 | V4O10 | 12.552 | 13 | −155.78586 |  | 0.9709 |
| VASP | r2scan+rvv10 | 600 | V4O10 | 12.291 | 8 | −155.91148 | 0.016 | 0.0025 |
| VASP | r2scan+rvv10 | 600 | V4O10 | 12.291 | 33 | −155.91138 | 0.074 | 0.0055 |
| VASP | r2scan+rvv10 (spin) | 500 | Be2I4O12 | 13.683 | 10 | −191.06831 |  | 0.8471 |
| VASP | r2scan+rvv10 | 600 | Be2I4O12 | 14.201 | 8 | −191.52253 | −0.008 | 0.0371 |
| VASP | r2scan+rvv10 | 600 | Be2I4O12 | 14.217 | 8 | −191.52355 | −0.017 | 0.0323 |
| VASP | r2scan+rvv10 | 600 | Be2I4O12 | 14.217 | 28 | −191.52341 | −0.037 | 0.0335 |
| VASP | r2scan+rvv10 (spin) | 500 | Be6V6O24I2 | 13.674 | 7 | −393.31564 |  | 1.2881 |
| VASP | r2scan+rvv10 | 600 | Be6V6O24I2 | 12.591 | 6 | −394.26568 | −0.072 | 0.0401 |
| VASP | r2scan+rvv10 (spin) | 500 | Be6V6O24I2 | 12.103 | 6 | −394.17535 |  | 0.0164 |
| VASP | r2scan+rvv10 | 600 | Be6V6O24I2 | 12.095 | 4 | −394.29094 | 0.027 | 0.0067 |
| VASP | r2scan+rvv10 | 600 | Be6V6O24I2 | 12.103 | 9 | −394.28941 | 0.065 | 0.0086 |
